# Powder patterns and thermal motion: Ca2Sn5I2O6, polymorph S5

DFT here is VASP in r²SCAN+rVV10.

The nominal charges in Ca2Sn5I2O6 are Ca +2, Sn +2, I -1 and O -2.

Conventional cell of polymorph S5 at 300 K, from DFT's static cell and the learned potential's expansion by zero-point and thermal motion together
| Space group | a (Å) | b | c | α (°) | β | γ |
| --- | --- | --- | --- | --- | --- | --- |
| P1 | 5.807 | 7.739 | 8.134 | 71.7 | 70.3 | 86.4 |

Its highest X-ray peaks from 2θ = 3.1° to 70°, simulated for a wavelength of 1.5406 Å and lines 0.12° wide, each given by the reflection that adds the most at its top, and how far the learned potential's own cell would shift that
| h k l | d (Å) | 2θ (°) | Peak's height (highest = 100) | Shift in 2θ (°) |
| --- | --- | --- | --- | --- |
| 0 2 0 | 3.670 | 24.23 | 30 | 0.17 |
| 1 1 −1 | 3.133 | 28.46 | 96 | 0.15 |
| 1 2 2 | 3.047 | 29.29 | 83 | 0.12 |
| 1 −1 2 | 2.950 | 30.27 | 100 | 0.16 |
| 2 0 1 | 2.895 | 30.86 | 65 | 0.10 |
| 0 1 3 | 2.552 | 35.14 | 45 | 0.03 |

Mean square displacements in S5 at 300 K, in the learned potential (Å²)
| O | Ca | Sn | I |
| --- | --- | --- | --- |
| 0.0125 | 0.0107 | 0.0113 | 0.0176 |

Limits and warnings
Texture, absorption, anomalous scattering and diffuse scattering are left out.
No separate long-range electric term is added to the phonons, so the splitting of longitudinal from transverse optical modes is missing at Γ and rough near it.
